# A search for the first decomposition for F1-1: ScTl8FeBr12Cl2

Its self-consistent runs, the preliminary ones and those for corrections included. Energies and band edges depend on the cutoff and k-points, and different programs and functionals share no zero
| Program | Functional | Cutoff (eV) | Cell | Å³/atom | k-points | Energy (eV) | Pressure (GPa) | Largest force (eV/Å) |
| --- | --- | --- | --- | --- | --- | --- | --- | --- |
| VASP | r2scan+rvv10 (spin) | 500 | Fe2Br6 | 29.284 | 5 | −114.13127 |  | 0.0897 |
| VASP | r2scan+rvv10 (spin) | 600 | Fe2Br6 | 27.359 | 4 | −114.30814 | −0.011 | 0.0051 |
| VASP | r2scan+rvv10 | 500 | Fe2Br6 | 27.359 | 5 | −110.55025 |  | 1.2240 |
| VASP | r2scan+rvv10 (spin) | 500 | Fe2Br6 | 27.359 | 5 | −114.18080 |  | 0.0114 |
| VASP | r2scan+rvv10 (spin) | 500 | Fe2Br6 | 27.359 | 5 | −114.19061 |  | 0.0589 |
| VASP | r2scan+rvv10 (spin) | 500 | Fe4Br12 | 27.359 | 4 | −228.40699 |  | 0.0177 |
| VASP | r2scan+rvv10 (spin) | 500 | Fe2Br6 | 27.359 | 8 | −114.18058 |  | 0.0116 |
| VASP | r2scan+rvv10 (spin) | 500 | Fe4Br12 | 27.359 | 4 | −228.37706 |  | 0.0552 |
| VASP | r2scan+rvv10 (spin) | 600 | Fe4Br12 | 27.359 | 10 | −228.66601 | −0.036 | 0.0141 |
| VASP | r2scan+rvv10 (spin) | 500 | Tl1Br1 | 32.160 | 10 | −67.58338 |  | 0.0000 |
| VASP | r2scan+rvv10 | 600 | Tl1Br1 | 30.655 | 8 | −67.60516 | 0.065 | 0.0000 |
| VASP | r2scan+rvv10 | 600 | Tl1Br1 | 30.655 | 28 | −67.59419 | 0.182 | 0.0000 |
| VASP | r2scan+rvv10 (spin) | 500 | Tl6Sc2Br12 | 32.253 | 5 | −527.13344 |  | 0.0698 |
| VASP | r2scan+rvv10 | 600 | Tl6Sc2Br12 | 31.008 | 4 | −527.20849 | 0.064 | 0.0088 |
| VASP | r2scan+rvv10 | 600 | Tl6Sc2Br12 | 31.008 | 9 | −527.23983 | 0.040 | 0.0111 |
| VASP | r2scan+rvv10 (spin) | 500 | Tl4Fe4Cl16 | 31.522 | 5 | −391.67485 |  | 0.0984 |
| VASP | r2scan+rvv10 (spin) | 600 | Tl4Fe4Cl16 | 28.402 | 5 | −392.27037 | 0.023 | 0.0128 |
| VASP | r2scan+rvv10 | 500 | Tl4Fe4Cl16 | 28.402 | 5 | −379.66244 |  | 0.9891 |
| VASP | r2scan+rvv10 (spin) | 500 | Tl4Fe4Cl16 | 28.402 | 5 | −391.96419 |  | 0.0131 |
| VASP | r2scan+rvv10 (spin) | 500 | Tl4Fe4Cl16 | 28.402 | 5 | −391.98691 |  | 0.0171 |
| VASP | r2scan+rvv10 (spin) | 500 | Tl4Fe4Cl16 | 28.402 | 5 | −391.99299 |  | 0.0153 |
| VASP | r2scan+rvv10 (spin) | 600 | Tl4Fe4Cl16 | 28.402 | 12 | −392.30175 | 0.335 | 0.0113 |
| VASP | r2scan+rvv10 (spin) | 500 | Fe1Br2 | 27.953 | 21 | −43.25956 |  | 0.1040 |
| VASP | r2scan+rvv10 (spin) | 600 | Fe1Br2 | 25.203 | 34 | −43.48288 | −0.045 | 0.0106 |
| VASP | r2scan+rvv10 (spin) | 600 | Fe1Br2 | 25.170 | 21 | −43.47901 | −0.066 | 0.0044 |
| VASP | r2scan+rvv10 (spin) | 600 | Fe1Br2 | 25.170 | 78 | −43.35474 | −0.879 | 0.0968 |
| VASP | r2scan+rvv10 | 500 | Fe1Br2 | 25.170 | 53 | −41.77702 |  | 1.3091 |
| VASP | r2scan+rvv10 (spin) | 500 | Fe1Br2 | 25.170 | 53 | −43.29041 |  | 0.0918 |
| VASP | r2scan+rvv10 (spin) | 500 | Fe2Br4 | 25.170 | 30 | −86.85151 |  | 0.0267 |
| VASP | r2scan+rvv10 (spin) | 500 | Fe2Br4 | 25.170 | 46 | −86.84383 |  | 0.0450 |
| VASP | r2scan+rvv10 (spin) | 500 | Fe2Br4 | 25.170 | 32 | −86.57858 |  | 0.0859 |
| VASP | r2scan+rvv10 (spin) | 500 | Fe1Br2 | 25.170 | 60 | −43.28629 |  | 0.0902 |
| VASP | r2scan+rvv10 (spin) | 500 | Fe2Br4 | 25.170 | 34 | −86.85134 |  | 0.0260 |
| VASP | r2scan+rvv10 (spin) | 500 | Fe1Br2 | 25.170 | 60 | −43.28947 |  | 0.0913 |
| VASP | r2scan+rvv10 (spin) | 500 | Fe2Br4 | 25.170 | 50 | −86.84550 |  | 0.0436 |
| VASP | r2scan+rvv10 (spin) | 500 | Fe4Br8 | 25.170 | 20 | −172.93801 |  | 0.2965 |
| VASP | r2scan+rvv10 (spin) | 500 | Fe1Br2 | 25.170 | 57 | −43.29341 |  | 0.0928 |
| VASP | r2scan+rvv10 (spin) | 600 | Fe2Br4 | 25.070 | 11 | −86.92982 | 0.055 | 0.0083 |
| VASP | r2scan+rvv10 (spin) | 600 | Fe2Br4 | 25.024 | 14 | −86.96657 | 0.047 | 0.0123 |
| VASP | r2scan+rvv10 (spin) | 600 | Fe2Br4 | 25.024 | 46 | −86.96729 | 0.200 | 0.0110 |
| VASP | r2scan+rvv10 (spin) | 500 | Fe1Br2 | 27.953 | 53 | −43.25395 |  | 0.1001 |
| VASP | r2scan+rvv10 (spin) | 500 | Fe2Br4 | 27.953 | 34 | −86.35913 |  | 0.1101 |
| VASP | r2scan+rvv10 (spin) | 500 | Fe1Br2 | 27.953 | 60 | −43.25279 |  | 0.1001 |
| VASP | r2scan+rvv10 (spin) | 500 | Fe4Tl4Cl12 | 24.446 | 6 | −364.00562 |  | 0.0540 |
| VASP | r2scan+rvv10 (spin) | 600 | Fe4Tl4Cl12 | 23.689 | 5 | −364.31034 | 0.007 | 0.0294 |
| VASP | r2scan+rvv10 | 500 | Fe4Tl4Cl12 | 23.689 | 6 | −356.76569 |  | 1.1109 |
| VASP | r2scan+rvv10 (spin) | 500 | Fe4Tl4Cl12 | 23.689 | 6 | −364.05126 |  | 0.0395 |
| VASP | r2scan+rvv10 (spin) | 500 | Fe4Tl4Cl12 | 23.689 | 6 | −364.04936 |  | 0.0567 |
| VASP | r2scan+rvv10 (spin) | 500 | Fe4Tl4Cl12 | 23.689 | 6 | −364.05859 |  | 0.0418 |
| VASP | r2scan+rvv10 (spin) | 600 | Fe4Tl4Cl12 | 23.689 | 16 | −364.31813 | 0.157 | 0.0297 |
| VASP | r2scan+rvv10 (spin) | 500 | Tl6Fe2Br10 | 32.414 | 5 | −492.13876 |  | 0.0765 |
| VASP | r2scan+rvv10 (spin) | 600 | Tl6Fe2Br10 | 30.916 | 5 | −492.35903 | 0.005 | 0.0036 |
| VASP | r2scan+rvv10 (spin) | 600 | Tl6Fe2Br10 | 30.916 | 13 | −492.36032 | 0.009 | 0.0054 |
| VASP | r2scan+rvv10 | 500 | Tl6Fe2Br10 | 30.916 | 5 | −485.88595 |  | 0.6630 |
| VASP | r2scan+rvv10 (spin) | 500 | Tl6Fe2Br10 | 30.916 | 5 | −492.22894 |  | 0.0073 |
| VASP | r2scan+rvv10 (spin) | 500 | Tl6Fe2Br10 | 30.916 | 5 | −492.23141 |  | 0.0074 |
| VASP | r2scan+rvv10 (spin) | 500 | Tl12Fe4Br20 | 30.916 | 4 | −984.45218 |  | 0.0093 |
| VASP | r2scan+rvv10 (spin) | 600 | Tl6Fe2Br10 | 30.916 | 9 | −492.36275 | 0.005 | 0.0078 |
| VASP | r2scan+rvv10 (spin) | 500 | Tl6Sc2Cl12 | 28.131 | 5 | −446.91827 |  | 0.0539 |
| VASP | r2scan+rvv10 | 600 | Tl6Sc2Cl12 | 27.019 | 5 | −447.03271 | 0.059 | 0.0052 |
| VASP | r2scan+rvv10 | 600 | Tl6Sc2Cl12 | 27.019 | 12 | −447.03579 | 0.103 | 0.0045 |
| VASP | r2scan+rvv10 (spin) | 500 | Fe1Cl2 | 23.590 | 10 | −29.93601 |  | 0.0219 |
| VASP | r2scan+rvv10 (spin) | 600 | Fe1Cl2 | 20.627 | 16 | −30.02787 | −0.086 | 0.0218 |
| VASP | r2scan+rvv10 (spin) | 600 | Fe1Cl2 | 20.717 | 16 | −30.02764 | −0.029 | 0.0032 |
| VASP | r2scan+rvv10 | 500 | Fe1Cl2 | 20.717 | 35 | −28.54635 |  | 1.4086 |
| VASP | r2scan+rvv10 (spin) | 500 | Fe1Cl2 | 20.717 | 35 | −29.98429 |  | 0.0119 |
| VASP | r2scan+rvv10 (spin) | 500 | Fe2Cl4 | 20.717 | 46 | −59.75541 |  | 0.0885 |
| VASP | r2scan+rvv10 (spin) | 500 | Fe2Cl4 | 20.717 | 20 | −59.97144 |  | 0.0104 |
| VASP | r2scan+rvv10 (spin) | 500 | Fe2Cl4 | 20.717 | 42 | −60.07483 |  | 0.0891 |
| VASP | r2scan+rvv10 (spin) | 500 | Fe1Cl2 | 20.713 | 60 | −29.97148 |  | 0.0483 |
| VASP | r2scan+rvv10 (spin) | 500 | Fe1Cl2 | 20.717 | 28 | −29.97498 |  | 0.0009 |
| VASP | r2scan+rvv10 (spin) | 500 | Fe1Cl2 | 20.713 | 60 | −30.04646 |  | 0.0682 |
| VASP | r2scan+rvv10 (spin) | 500 | Fe2Cl4 | 20.713 | 31 | −60.10584 |  | 0.0887 |
| VASP | r2scan+rvv10 (spin) | 500 | Fe1Cl2 | 20.717 | 28 | −29.97624 |  | 0.0064 |
| VASP | r2scan+rvv10 (spin) | 500 | Fe2Cl4 | 20.713 | 31 | −59.75243 |  | 0.1322 |
| VASP | r2scan+rvv10 (spin) | 600 | Fe2Cl4 | 21.215 | 13 | −60.22532 | 0.024 | 0.0085 |
| VASP | r2scan+rvv10 (spin) | 600 | Fe2Cl4 | 21.330 | 13 | −60.22485 | 0.029 | 0.0021 |
| VASP | r2scan+rvv10 (spin) | 500 | Fe1Cl2 | 23.590 | 32 | −29.92734 |  | 0.0209 |
| VASP | r2scan+rvv10 (spin) | 500 | Fe2Cl4 | 23.590 | 46 | −59.67540 |  | 0.0858 |
| VASP | r2scan+rvv10 (spin) | 500 | Fe1Cl2 | 23.590 | 35 | −29.93609 |  | 0.0245 |
| VASP | r2scan+rvv10 (spin) | 500 | Sc4Tl6Cl18 | 27.551 | 3 | −528.32509 |  | 0.0613 |
| VASP | r2scan+rvv10 | 600 | Sc4Tl6Cl18 | 26.271 | 2 | −528.52094 | 0.016 | 0.0053 |
| VASP | r2scan+rvv10 | 600 | Sc4Tl6Cl18 | 26.271 | 8 | −528.53525 | 0.051 | 0.0069 |
